# Phonons of F1-1 in DFT: ScTl8FeBr12Cl2

Calculated with VASP (r²SCAN+rVV10) and phonopy.

## The displacements

| Run | Atom | Displacement (Å) | Energy above the undisplaced cell (meV) | Restoring force over displacement (eV/Å²) | Electronic steps |
| --- | --- | --- | --- | --- | --- |
| 1 | Cl 1 | −0.0200 0.0000 −0.0000 | 1.07 | 4.797 | 23 |
| 2 | Cl 1 | 0.0002 0.0000 −0.0200 | 0.61 | 2.367 | 24 |
| 3 | Cl 1 | 0.0000 −0.0200 0.0000 | 0.58 | 2.958 | 23 |
| 4 | Cl 2 | −0.0200 0.0000 −0.0000 | 0.89 | 3.778 | 23 |
| 5 | Cl 2 | 0.0002 0.0000 −0.0200 | 0.73 | 2.805 | 24 |
| 6 | Cl 2 | 0.0000 −0.0200 0.0000 | 0.68 | 3.953 | 23 |
| 7 | Sc 5 | −0.0200 0.0000 −0.0000 | 1.78 | 8.286 | 26 |
| 8 | Sc 5 | 0.0002 0.0000 −0.0200 | 1.79 | 8.012 | 25 |
| 9 | Sc 5 | 0.0000 −0.0200 0.0000 | 1.71 | 8.536 | 23 |
| 10 | Fe 7 | −0.0200 0.0000 −0.0000 | 1.04 | 5.519 | 23 |
| 11 | Fe 7 | 0.0002 0.0000 −0.0200 | 0.61 | 4.358 | 24 |
| 12 | Fe 7 | 0.0000 −0.0200 0.0000 | 1.39 | 6.019 | 24 |
| 13 | Br 9 | −0.0200 0.0000 −0.0000 | 0.14 | 1.367 | 23 |
| 14 | Br 9 | 0.0002 0.0000 −0.0200 | 0.89 | 4.119 | 26 |
| 15 | Br 9 | 0.0000 −0.0200 0.0000 | 0.27 | 2.889 | 24 |
| 16 | Br 10 | −0.0200 0.0000 −0.0000 | −0.10 | 1.582 | 23 |
| 17 | Br 10 | 0.0002 0.0000 −0.0200 | 0.47 | 3.262 | 24 |
| 18 | Br 10 | 0.0000 −0.0200 0.0000 | 0.09 | 2.923 | 26 |
| 19 | Br 11 | −0.0200 0.0000 −0.0000 | −0.02 | 1.534 | 24 |
| 20 | Br 11 | 0.0002 0.0000 −0.0200 | 0.96 | 3.963 | 23 |
| 21 | Br 11 | 0.0000 −0.0200 0.0000 | 0.82 | 3.154 | 24 |
| 22 | Br 12 | −0.0200 0.0000 −0.0000 | 0.16 | 1.660 | 24 |
| 23 | Br 12 | 0.0002 0.0000 −0.0200 | 0.44 | 3.628 | 24 |
| 24 | Br 12 | 0.0000 −0.0200 0.0000 | 1.10 | 2.701 | 23 |
| 25 | Br 17 | −0.0200 0.0000 −0.0000 | 0.93 | 4.026 | 24 |
| 26 | Br 17 | 0.0002 0.0000 −0.0200 | 0.24 | 1.869 | 26 |
| 27 | Br 17 | 0.0000 −0.0200 0.0000 | 0.51 | 2.850 | 26 |
| 28 | Br 18 | −0.0200 0.0000 −0.0000 | 1.26 | 4.356 | 26 |
| 29 | Br 18 | 0.0002 0.0000 −0.0200 | 0.45 | 2.868 | 24 |
| 30 | Br 18 | 0.0000 −0.0200 0.0000 | 0.77 | 2.723 | 23 |
| 31 | Br 19 | −0.0200 0.0000 −0.0000 | 0.76 | 2.884 | 26 |
| 32 | Br 19 | 0.0002 0.0000 −0.0200 | 0.17 | 3.303 | 24 |
| 33 | Br 19 | 0.0000 −0.0200 0.0000 | 0.33 | 3.344 | 24 |
| 34 | Br 21 | −0.0200 0.0000 −0.0000 | 0.80 | 3.630 | 24 |
| 35 | Br 21 | 0.0002 0.0000 −0.0200 | −0.01 | 2.689 | 23 |
| 36 | Br 21 | 0.0000 −0.0200 0.0000 | 1.32 | 3.491 | 24 |
| 37 | Br 22 | −0.0200 0.0000 −0.0000 | 1.38 | 3.849 | 23 |
| 38 | Br 22 | 0.0002 0.0000 −0.0200 | 0.44 | 2.234 | 26 |
| 39 | Br 22 | 0.0000 −0.0200 0.0000 | 0.36 | 3.027 | 24 |
| 40 | Br 24 | −0.0200 0.0000 −0.0000 | 0.56 | 2.808 | 23 |
| 41 | Br 24 | 0.0002 0.0000 −0.0200 | 0.72 | 3.283 | 26 |
| 42 | Br 24 | 0.0000 −0.0200 0.0000 | 0.71 | 3.239 | 23 |
| 43 | Br 29 | −0.0200 0.0000 −0.0000 | 0.38 | 0.847 | 24 |
| 44 | Br 29 | 0.0002 0.0000 −0.0200 | 0.23 | 2.351 | 23 |
| 45 | Br 29 | 0.0000 −0.0200 0.0000 | 0.55 | 2.993 | 24 |
| 46 | Br 30 | −0.0200 0.0000 −0.0000 | 0.29 | 0.661 | 24 |
| 47 | Br 30 | 0.0002 0.0000 −0.0200 | 0.62 | 1.700 | 24 |
| 48 | Br 30 | 0.0000 −0.0200 0.0000 | 0.50 | 2.209 | 26 |
| 49 | Tl 33 | −0.0200 0.0000 −0.0000 | 0.39 | 1.271 | 26 |
| 50 | Tl 33 | 0.0002 0.0000 −0.0200 | 0.22 | 1.814 | 26 |
| 51 | Tl 33 | 0.0000 −0.0200 0.0000 | 0.52 | 1.734 | 23 |
| 52 | Tl 34 | −0.0200 0.0000 −0.0000 | 0.11 | 0.897 | 26 |
| 53 | Tl 34 | 0.0002 0.0000 −0.0200 | 0.53 | 1.452 | 23 |
| 54 | Tl 34 | 0.0000 −0.0200 0.0000 | 0.53 | 2.147 | 23 |
| 55 | Tl 35 | −0.0200 0.0000 −0.0000 | 0.25 | 1.049 | 26 |
| 56 | Tl 35 | 0.0002 0.0000 −0.0200 | 0.18 | 1.482 | 25 |
| 57 | Tl 35 | 0.0000 −0.0200 0.0000 | 0.36 | 1.967 | 24 |
| 58 | Tl 36 | −0.0200 0.0000 −0.0000 | 0.41 | 1.321 | 23 |
| 59 | Tl 36 | 0.0002 0.0000 −0.0200 | 0.80 | 2.111 | 23 |
| 60 | Tl 36 | 0.0000 −0.0200 0.0000 | 0.10 | 1.685 | 23 |
| 61 | Tl 41 | −0.0200 0.0000 −0.0000 | 0.08 | 0.948 | 23 |
| 62 | Tl 41 | 0.0002 0.0000 −0.0200 | 0.05 | 1.405 | 26 |
| 63 | Tl 41 | 0.0000 −0.0200 0.0000 | 0.23 | 1.213 | 24 |
| 64 | Tl 42 | −0.0200 0.0000 −0.0000 | 0.24 | 1.153 | 24 |
| 65 | Tl 42 | 0.0002 0.0000 −0.0200 | 0.20 | 1.412 | 24 |
| 66 | Tl 42 | 0.0000 −0.0200 0.0000 | 0.38 | 1.446 | 26 |
| 67 | Tl 45 | −0.0200 0.0000 −0.0000 | 0.48 | 1.231 | 26 |
| 68 | Tl 45 | 0.0002 0.0000 −0.0200 | 0.41 | 2.003 | 23 |
| 69 | Tl 45 | 0.0000 −0.0200 0.0000 | 0.55 | 1.918 | 26 |
| 70 | Tl 46 | −0.0200 0.0000 −0.0000 | 0.25 | 0.751 | 23 |
| 71 | Tl 46 | 0.0002 0.0000 −0.0200 | 0.53 | 1.729 | 24 |
| 72 | Tl 46 | 0.0000 −0.0200 0.0000 | 0.03 | 1.395 | 24 |
| 73 | Cl 1 | 0.0200 0.0000 0.0000 | 0.84 | 4.534 | 26 |
| 74 | Cl 1 | −0.0002 0.0000 0.0200 | 0.35 | 2.326 | 23 |
| 75 | Cl 1 | 0.0000 0.0200 0.0000 | 0.62 | 2.879 | 26 |
| 76 | Cl 2 | 0.0200 0.0000 0.0000 | 0.62 | 3.664 | 26 |
| 77 | Cl 2 | −0.0002 0.0000 0.0200 | 0.43 | 2.840 | 23 |
| 78 | Cl 2 | 0.0000 0.0200 0.0000 | 0.90 | 3.881 | 23 |
| 79 | Sc 5 | 0.0200 0.0000 0.0000 | 1.55 | 8.299 | 23 |
| 80 | Sc 5 | −0.0002 0.0000 0.0200 | 1.43 | 7.961 | 26 |
| 81 | Sc 5 | 0.0000 0.0200 0.0000 | 1.74 | 8.592 | 23 |
| 82 | Fe 7 | 0.0200 0.0000 0.0000 | 1.06 | 5.151 | 23 |
| 83 | Fe 7 | −0.0002 0.0000 0.0200 | 1.33 | 5.441 | 23 |
| 84 | Fe 7 | 0.0000 0.0200 0.0000 | 1.14 | 5.740 | 23 |
| 85 | Br 9 | 0.0200 0.0000 0.0000 | 0.44 | 1.413 | 23 |
| 86 | Br 9 | −0.0002 0.0000 0.0200 | 0.74 | 3.931 | 23 |
| 87 | Br 9 | 0.0000 0.0200 0.0000 | 0.90 | 2.831 | 23 |
| 88 | Br 10 | 0.0200 0.0000 0.0000 | 0.76 | 1.587 | 26 |
| 89 | Br 10 | −0.0002 0.0000 0.0200 | 0.84 | 3.123 | 26 |
| 90 | Br 10 | 0.0000 0.0200 0.0000 | 1.09 | 2.832 | 23 |
| 91 | Br 11 | 0.0200 0.0000 0.0000 | 0.66 | 1.559 | 24 |
| 92 | Br 11 | −0.0002 0.0000 0.0200 | 0.62 | 3.837 | 24 |
| 93 | Br 11 | 0.0000 0.0200 0.0000 | 0.47 | 3.224 | 23 |
| 94 | Br 12 | 0.0200 0.0000 0.0000 | 0.53 | 1.691 | 26 |
| 95 | Br 12 | −0.0002 0.0000 0.0200 | 1.00 | 3.468 | 24 |
| 96 | Br 12 | 0.0000 0.0200 0.0000 | 0.02 | 2.789 | 26 |
| 97 | Br 17 | 0.0200 0.0000 0.0000 | 0.74 | 4.198 | 24 |
| 98 | Br 17 | −0.0002 0.0000 0.0200 | 0.54 | 1.894 | 26 |
| 99 | Br 17 | 0.0000 0.0200 0.0000 | 0.68 | 2.969 | 24 |
| 100 | Br 18 | 0.0200 0.0000 0.0000 | 0.54 | 4.518 | 23 |
| 101 | Br 18 | −0.0002 0.0000 0.0200 | 0.73 | 2.925 | 26 |
| 102 | Br 18 | 0.0000 0.0200 0.0000 | 0.34 | 2.764 | 24 |
| 103 | Br 19 | 0.0200 0.0000 0.0000 | 0.44 | 2.976 | 26 |
| 104 | Br 19 | −0.0002 0.0000 0.0200 | 1.16 | 3.231 | 26 |
| 105 | Br 19 | 0.0000 0.0200 0.0000 | 1.02 | 3.238 | 26 |
| 106 | Br 21 | 0.0200 0.0000 0.0000 | 0.69 | 3.712 | 24 |
| 107 | Br 21 | −0.0002 0.0000 0.0200 | 1.10 | 2.652 | 26 |
| 108 | Br 21 | 0.0000 0.0200 0.0000 | 0.12 | 3.602 | 24 |
| 109 | Br 22 | 0.0200 0.0000 0.0000 | 0.22 | 4.046 | 23 |
| 110 | Br 22 | −0.0002 0.0000 0.0200 | 0.48 | 2.251 | 24 |
| 111 | Br 22 | 0.0000 0.0200 0.0000 | 0.85 | 2.944 | 23 |
| 112 | Br 24 | 0.0200 0.0000 0.0000 | 0.58 | 2.789 | 24 |
| 113 | Br 24 | −0.0002 0.0000 0.0200 | 0.64 | 3.361 | 24 |
| 114 | Br 24 | 0.0000 0.0200 0.0000 | 0.61 | 3.291 | 23 |
| 115 | Br 29 | 0.0200 0.0000 0.0000 | −0.00 | 0.891 | 24 |
| 116 | Br 29 | −0.0002 0.0000 0.0200 | 0.73 | 2.335 | 24 |
| 117 | Br 29 | 0.0000 0.0200 0.0000 | 0.68 | 2.997 | 24 |
| 118 | Br 30 | 0.0200 0.0000 0.0000 | −0.01 | 0.643 | 24 |
| 119 | Br 30 | −0.0002 0.0000 0.0200 | 0.09 | 1.722 | 24 |
| 120 | Br 30 | 0.0000 0.0200 0.0000 | 0.41 | 2.204 | 26 |
| 121 | Tl 33 | 0.0200 0.0000 0.0000 | 0.13 | 1.229 | 26 |
| 122 | Tl 33 | −0.0002 0.0000 0.0200 | 0.53 | 1.872 | 26 |
| 123 | Tl 33 | 0.0000 0.0200 0.0000 | 0.19 | 1.724 | 25 |
| 124 | Tl 34 | 0.0200 0.0000 0.0000 | 0.27 | 0.874 | 26 |
| 125 | Tl 34 | −0.0002 0.0000 0.0200 | 0.07 | 1.436 | 26 |
| 126 | Tl 34 | 0.0000 0.0200 0.0000 | 0.35 | 2.195 | 25 |
| 127 | Tl 35 | 0.0200 0.0000 0.0000 | 0.19 | 1.048 | 26 |
| 128 | Tl 35 | −0.0002 0.0000 0.0200 | 0.44 | 1.496 | 23 |
| 129 | Tl 35 | 0.0000 0.0200 0.0000 | 0.44 | 1.935 | 23 |
| 130 | Tl 36 | 0.0200 0.0000 0.0000 | 0.14 | 1.285 | 26 |
| 131 | Tl 36 | −0.0002 0.0000 0.0200 | 0.06 | 2.082 | 26 |
| 132 | Tl 36 | 0.0000 0.0200 0.0000 | 0.60 | 1.693 | 24 |
| 133 | Tl 41 | 0.0200 0.0000 0.0000 | 0.31 | 0.922 | 26 |
| 134 | Tl 41 | −0.0002 0.0000 0.0200 | 0.54 | 1.429 | 26 |
| 135 | Tl 41 | 0.0000 0.0200 0.0000 | 0.27 | 1.180 | 26 |
| 136 | Tl 42 | 0.0200 0.0000 0.0000 | 0.25 | 1.162 | 26 |
| 137 | Tl 42 | −0.0002 0.0000 0.0200 | 0.39 | 1.403 | 23 |
| 138 | Tl 42 | 0.0000 0.0200 0.0000 | 0.21 | 1.405 | 25 |
| 139 | Tl 45 | 0.0200 0.0000 0.0000 | 0.04 | 1.247 | 26 |
| 140 | Tl 45 | −0.0002 0.0000 0.0200 | 0.42 | 2.035 | 23 |
| 141 | Tl 45 | 0.0000 0.0200 0.0000 | 0.24 | 1.941 | 25 |
| 142 | Tl 46 | 0.0200 0.0000 0.0000 | 0.06 | 0.679 | 24 |
| 143 | Tl 46 | −0.0002 0.0000 0.0200 | 0.17 | 1.645 | 26 |
| 144 | Tl 46 | 0.0000 0.0200 0.0000 | 0.56 | 1.440 | 24 |

## The run that the report quotes

```
DAV:  17    -0.129075280083E+04    0.25575E-03   -0.50968E-03  8715   0.333E-01    0.213E-01
DAV:  18    -0.129075316768E+04   -0.36684E-03   -0.94602E-04  8640   0.266E-01    0.132E-01
DAV:  19    -0.129075349964E+04   -0.33197E-03   -0.57746E-04  8670   0.321E-01    0.727E-02
DAV:  20    -0.129075346627E+04    0.33379E-04   -0.15299E-04  7290   0.117E-01    0.306E-02
DAV:  21    -0.129075344893E+04    0.17334E-04   -0.24508E-05  7035   0.220E-02    0.225E-02
DAV:  22    -0.129075341620E+04    0.32735E-04   -0.12936E-05  5895   0.495E-02    0.704E-03
DAV:  23    -0.129075341506E+04    0.11404E-05   -0.81260E-06  5220   0.124E-02
   1 F= -.12907534E+04 E0= -.12907534E+04  d E =-.499241E-37  mag=     9.9999
```

```
  FREE ENERGIE OF THE ION-ELECTRON SYSTEM (eV)
  ---------------------------------------------------
  free  energy   TOTEN  =     -1290.75341506 eV

  energy  without entropy=    -1290.75341506  energy(sigma->0) =    -1290.75341506
 POSITION                                       TOTAL-FORCE (eV/Angst)
 -----------------------------------------------------------------------------------
     -3.72199    -14.88462     -2.57804         0.033851      0.030198      0.018188
     -6.99518     -6.73535    -11.27947         0.005743     -0.008132      0.008561
     -0.00687    -14.64555     -2.07033        -0.035660      0.036479      0.013303
     -3.28006     -6.97442    -10.77176        -0.004000     -0.002793     -0.006226
     -5.67667     -0.36773     -3.32170         0.005013     -0.172206     -0.011728
     -1.32538     -8.29793    -10.02809        -0.005447      0.003784     -0.008002
     -1.26077    -15.59778     -9.92372        -0.001642     -0.001331     -0.012466
     -5.74128     -7.68758     -3.42607         0.001869      0.013866      0.011970
     -1.05915     -6.73448     -7.87031        -0.007820     -0.018694      0.000745
     -5.35176     -6.15304     -1.33736        -0.023261     -0.030386     -0.011736
     -5.18657     -1.96209     -1.21368        -0.018897      0.034062     -0.009138
     -1.04223     -1.33355     -7.85785        -0.009532      0.033456     -0.017656
     -5.94291    -14.64468     -5.47948         0.005900      0.006873     -0.022878
     -1.65030    -14.06324    -12.01244         0.022016     -0.024043      0.009642
     -1.81549     -9.87229    -12.13611         0.016720      0.007063     -0.008718
     -5.95983     -9.24375     -5.49194         0.009343      0.026088      0.016650
     -0.74244     -1.87268     -3.74362         0.026419      0.021197     -0.001364
     -3.26445     -1.10567    -10.75230         0.021038      0.014620     -0.005712
     -2.60341    -14.03651     -8.43487         0.010151     -0.017921     -0.026132
     -6.25962     -9.78288     -9.60617        -0.005759     -0.005350      0.007426
     -0.07831     -9.34967     -2.13472         0.003933      0.028351     -0.028165
     -0.72627     -6.30231     -3.85434         0.033913     -0.017915      0.000278
     -6.92375     -1.43947    -11.21507        -0.005752      0.035762      0.029649
     -4.33093     -2.05952     -4.91352        -0.017369      0.029342      0.016835
     -6.27579    -14.21251     -9.49545        -0.032133     -0.011847      0.000440
     -3.73760     -9.01587     -2.59749        -0.019824      0.009190      0.005905
     -2.67113     -9.96972     -8.43627         0.001526      0.001462     -0.002667
     -4.39865     -6.12631     -4.91492        -0.011323     -0.023477      0.027476
     -5.05695    -11.95850     -0.33537         0.009759     -0.004657     -0.016352
     -2.13727    -11.99438     -4.65796         0.006923      0.000908      0.016505
     -1.94510     -4.04830    -13.01443        -0.008491     -0.001114      0.013937
     -4.86478     -4.08418     -8.69183        -0.006465      0.003175     -0.014860
     -4.84771     -7.25255     -8.03818         0.006819      0.010504     -0.006083
     -1.80124     -7.04522     -0.62587        -0.004782      0.007686      0.009094
     -1.87891     -0.99809     -0.56956        -0.000939     -0.016685     -0.004904
     -4.85009     -0.89649     -7.99836         0.009875     -0.020263      0.020709
     -2.15435    -15.16275     -5.31161        -0.007379     -0.005732      0.001475
     -5.20081    -14.95542    -12.72393         0.006783     -0.004055     -0.000928
     -5.12315     -8.90829    -12.78023        -0.001269      0.001540      0.006220
     -2.15197     -8.80669     -5.35144        -0.007571     -0.008646     -0.018506
     -5.07261     -4.18215    -11.94026        -0.006062      0.001350     -0.016317
     -6.74638     -4.04295     -6.03617        -0.000823      0.010015      0.000446
     -1.92945    -12.09235     -1.40953         0.004502      0.006935      0.015787
     -0.25568    -11.95315     -7.31362         0.000869      0.007239      0.001821
     -3.15505     -4.10902     -2.70770         0.009449      0.016394     -0.005220
     -1.64339     -4.02102     -9.82719         0.004406     -0.012672      0.009258
     -3.84700    -12.01922    -10.64210        -0.011182      0.007908      0.002376
     -5.35867    -11.93122     -3.52261        -0.003436      0.002471     -0.008939
 -----------------------------------------------------------------------------------
    total drift:                                0.000058     -0.005440     -0.000289
```

## Frequencies at the wave vectors that the supercell holds, in THz

Further known sources of error: the phonons' missing dipole–dipole term.
